# Phonons of KTi2N3 in DFT: K2Ti3Al4SN8

Calculated with VASP (r²SCAN+rVV10) and phonopy.

## The displacements

| Run | Atom | Displacement (Å) | Energy above the undisplaced cell (meV) | Restoring force over displacement (eV/Å²) | Electronic steps |
| --- | --- | --- | --- | --- | --- |
| 1 | N 1 | −0.0035 −0.0175 0.0090 | 3.07 | 15.462 | 11 |
| 2 | N 25 | −0.0035 −0.0175 0.0090 | 2.31 | 11.559 | 13 |
| 3 | K 37 | −0.0035 −0.0175 0.0090 | 1.05 | 5.254 | 11 |
| 4 | Ti 49 | −0.0035 −0.0175 0.0090 | 4.27 | 20.356 | 11 |
| 5 | N 1 | 0.0035 0.0175 −0.0090 | 3.00 | 14.994 | 11 |
| 6 | Ti 49 | 0.0035 0.0175 −0.0090 | 3.92 | 20.617 | 13 |
| 7 | N 25 | 0.0035 0.0175 −0.0090 | 2.30 | 11.522 | 13 |
| 8 | K 37 | 0.0035 0.0175 −0.0090 | 1.05 | 5.252 | 11 |

## The run that the report quotes

```
DAV:   7    -0.888273334610E+03   -0.88355E-04   -0.12736E-03 10352   0.180E-01    0.774E-02
DAV:   8    -0.888273389733E+03   -0.55122E-04   -0.48627E-04  9944   0.865E-02    0.289E-02
DAV:   9    -0.888273373447E+03    0.16286E-04   -0.11386E-04  9368   0.568E-02    0.113E-02
DAV:  10    -0.888273370585E+03    0.28614E-05   -0.31676E-05  7312   0.231E-02    0.471E-03
DAV:  11    -0.888273368318E+03    0.22679E-05   -0.97182E-06  5520   0.184E-02    0.366E-03
DAV:  12    -0.888273365060E+03    0.32572E-05   -0.26688E-06  4696   0.122E-02    0.179E-03
DAV:  13    -0.888273364584E+03    0.47621E-06   -0.13630E-06  4528   0.103E-02
   1 F= -.88827336E+03 E0= -.88827336E+03  d E =-.187067E-24
```

```
  FREE ENERGIE OF THE ION-ELECTRON SYSTEM (eV)
  ---------------------------------------------------
  free  energy   TOTEN  =      -888.27336458 eV

  energy  without entropy=     -888.27336458  energy(sigma->0) =     -888.27336458
 POSITION                                       TOTAL-FORCE (eV/Angst)
 -----------------------------------------------------------------------------------
     -1.94420     -3.88841      7.53620         0.010068      0.032499     -0.027762
     -1.94420     -7.77681      7.53620         0.000704     -0.008171     -0.002202
     -7.77681      5.83261      2.51207         0.010259      0.002820      0.006912
     -7.77681      1.94420      2.51207        -0.001261     -0.007389      0.000959
     -7.77681     -1.94420     12.56034        -0.015275     -0.003625     -0.003318
     -5.83261      3.88841      7.53620         0.006138      0.002544      0.003822
     -5.83261     -3.88841      7.53620        -0.007637      0.000688      0.004217
     -3.88841      1.94420      2.51207        -0.002099     -0.003498     -0.000808
     -3.88841     -1.94420      2.51207        -0.012683      0.001798      0.007003
     -3.88841     -5.83261     12.56034        -0.002577     -0.016156      0.005122
     -1.94420      0.00000      7.53620         0.009187      0.049055     -0.020130
     -5.83261      0.00000      7.53620         0.011605      0.000376     -0.004530
     -7.77681      5.83261      7.53620         0.011312      0.046071     -0.022042
     -7.77681      1.94420      7.53620         0.014347     -0.008297     -0.000818
     -7.77681     -1.94420      7.53620         0.000655      0.001780      0.001904
     -5.83261      3.88841      2.51207         0.000194     -0.002618     -0.001733
     -5.83261      0.00000      2.51207        -0.003692     -0.001840      0.001942
     -5.83261     -3.88841     12.56034        -0.007083     -0.001450      0.000915
     -3.88841     -1.94420      7.53620         0.005664      0.046970     -0.023222
     -3.88841     -5.83261      7.53620        -0.010751     -0.012196     -0.000436
     -1.94420      0.00000      2.51207        -0.000424      0.010186      0.007195
     -1.94420     -3.88841      2.51207        -0.001475     -0.012733      0.006690
     -1.94420     -7.77681     12.56034        -0.015313     -0.019946      0.001566
     -3.88841      1.94420      7.53620         0.016771     -0.013843      0.000418
     -1.94420     -1.94420     10.04827         0.010290      0.049483     -0.096822
     -1.94420     -5.83261     10.04827        -0.000748     -0.006618      0.014958
      0.00000     -0.00000      5.02413        -0.003405     -0.001225      0.023429
     -7.77681      3.88841      5.02414         0.002483      0.001722     -0.001979
     -7.77681      0.00000      5.02413        -0.000329     -0.001418     -0.004314
     -5.83261      5.83261      0.00000         0.000332      0.001547     -0.010068
     -5.83261     -1.94420     10.04827        -0.003011      0.000905      0.001372
     -3.88841      3.88841      5.02413        -0.001039     -0.002143      0.006306
     -3.88841     -0.00000      5.02414         0.003833      0.000408      0.017484
     -3.88841     -3.88841      5.02413        -0.002585     -0.000448     -0.010778
     -1.94420      1.94420      0.00000        -0.000095     -0.003396     -0.023690
     -5.83261      1.94420     10.04827         0.001834     -0.001015     -0.001814
      0.00000      0.00000      0.00000         0.006424      0.002033      0.009857
     -7.77681      3.88841     10.04827        -0.016212      0.010101     -0.009424
     -7.77681      0.00000     10.04827        -0.000312      0.000827     -0.000313
     -5.83261      5.83261      5.02413         0.001112     -0.000947     -0.001124
     -5.83261      1.94420      5.02414        -0.000534      0.000996     -0.000404
     -5.83261     -1.94420      5.02413         0.000390     -0.001167      0.000184
     -3.88841     -0.00000     10.04827        -0.003668     -0.002398      0.005878
     -3.88841     -3.88841     10.04827         0.018507      0.014152     -0.013411
     -1.94420      1.94420      5.02413         0.000270      0.003747     -0.002622
     -1.94420     -1.94420      5.02414        -0.001185     -0.007690     -0.015074
     -1.94420     -5.83261      5.02413        -0.000036      0.002832      0.001704
     -3.88841      3.88841      0.00000        -0.000139      0.000865      0.000679
     -1.94070     -1.92671      8.18551        -0.065031     -0.321497      0.243853
     -1.94420     -5.83261      8.19455        -0.001352      0.042229     -0.034640
      0.00000     -0.00000      3.17042        -0.002386     -0.001806     -0.035741
     -7.77681      3.88841      3.17042        -0.003095      0.003796     -0.022093
     -7.77681      0.00000     13.21869         0.007929      0.006800     -0.018773
     -5.83261      5.83261      8.19455         0.017062     -0.002765     -0.016183
     -5.83261     -1.94420      8.19455         0.002743     -0.004227     -0.024395
     -3.88841      3.88841      3.17042         0.005234      0.004259     -0.024660
     -3.88841     -0.00000      3.17042         0.003434     -0.002843     -0.032238
     -3.88841     -3.88841     13.21869         0.006136      0.006654     -0.016067
     -1.94420      1.94420      8.19455        -0.000152      0.057705     -0.005831
     -5.83261      1.94420      8.19455        -0.013130      0.003107     -0.018737
     -7.77681      3.88841      6.87785        -0.051765     -0.015597      0.033246
     -7.77681      0.00000      6.87785        -0.004512      0.004098      0.023030
     -5.83261      5.83261      1.85372        -0.001751     -0.002184      0.027011
     -5.83261      1.94420      1.85372         0.001524      0.003898      0.022004
     -5.83261     -1.94420     11.90199         0.011306      0.000132      0.017642
     -3.88841      3.88841      6.87785        -0.001969      0.006593      0.017337
     -3.88841     -3.88841      6.87785         0.052533      0.009020      0.043705
     -1.94420      1.94420      1.85372         0.001335      0.003162      0.035280
     -1.94420     -1.94420      1.85372         0.000703      0.000273     -0.044767
     -1.94420     -5.83261     11.90199         0.003656      0.016200      0.009417
      0.00000     -0.00000      6.87785         0.077300      0.032669     -0.009724
     -3.88841     -0.00000      6.87785        -0.074564      0.006145     -0.000355
 -----------------------------------------------------------------------------------
    total drift:                               -0.000041     -0.000106      0.000037
```

## Frequencies at the wave vectors that the supercell holds, in THz

(−0.333, −0.333, 0.000): 2.83 4.34 5.52 6.05 6.94 7.55 7.68 9.61 11.43 11.77 12.41 12.68 13.86 14.03 14.98 18.93 22.89 25.10

(0.500, 0.500, 0.500): 3.32 4.91 5.20 6.43 6.79 7.99 8.24 9.14 10.12 12.40 13.39 13.51 13.55 13.66 14.34 18.99 23.14 25.52

(−0.417, 0.083, −0.250): 4.25 4.91 5.44 5.66 6.50 7.43 8.02 10.19 10.71 11.37 12.28 12.49 14.33 14.89 16.31 18.21 21.56 25.01

(0.167, 0.167, 0.500): 4.38 4.68 4.94 5.04 6.38 7.47 8.34 8.93 9.07 9.07 11.53 11.87 12.26 15.46 16.89 17.54 20.45 27.93

(−0.250, 0.250, 0.250): 4.69 5.03 5.66 5.68 6.69 7.16 7.86 8.62 9.62 10.58 11.69 12.64 12.90 16.00 16.44 17.27 21.46 26.85

Further known sources of error: the phonons' missing dipole–dipole term.
